# A search for the voltage window for F1-1: Ba3Sr2PbSe6O18

Its self-consistent runs, the preliminary ones and those for corrections included. Energies and band edges depend on the cutoff and k-points, and different programs and functionals share no zero
| Program | Functional | Cutoff (eV) | Cell | Å³/atom | k-points | Energy (eV) | Pressure (GPa) | Largest force (eV/Å) |
| --- | --- | --- | --- | --- | --- | --- | --- | --- |
| VASP | r2scan+rvv10 (spin) | 500 | Ba2Se2O6 | 17.486 | 12 | −138.80840 |  | 0.0664 |
| VASP | r2scan+rvv10 | 600 | Ba2Se2O6 | 17.115 | 11 | −138.82769 | 0.032 | 0.0084 |
| VASP | r2scan+rvv10 | 600 | Ba2Se2O6 | 17.115 | 42 | −138.82790 | 0.006 | 0.0078 |
| VASP | r2scan+rvv10 (spin) | 500 | Pb2Se2O6 | 15.970 | 14 | −185.67066 |  | 0.1150 |
| VASP | r2scan+rvv10 | 600 | Pb2Se2O6 | 15.567 | 11 | −185.69575 | 0.042 | 0.0100 |
| VASP | r2scan+rvv10 | 600 | Pb2Se2O6 | 15.567 | 48 | −185.69539 | 0.017 | 0.0103 |
| VASP | r2scan+rvv10 (spin) | 500 | Sr2Se2O6 | 15.346 | 14 | −123.10687 |  | 0.1273 |
| VASP | r2scan+rvv10 | 600 | Sr2Se2O6 | 15.009 | 11 | −123.12702 | −0.009 | 0.0089 |
| VASP | r2scan+rvv10 | 600 | Sr2Se2O6 | 15.009 | 48 | −123.12686 | −0.021 | 0.0090 |
| VASP | r2scan+rvv10 (spin) | 500 | Pb2O2 | 21.230 | 15 | −127.69111 |  | 0.1246 |
| VASP | r2scan+rvv10 | 600 | Pb2O2 | 19.862 | 9 | −127.71699 | 0.053 | 0.0000 |
| VASP | r2scan+rvv10 | 600 | Pb2O2 | 19.862 | 39 | −127.71954 | 0.024 | 0.0107 |
| VASP | r2scan+rvv10 (spin) | 500 | Pb1Se1 | 29.580 | 10 | −71.07349 |  | 0.0000 |
| VASP | r2scan+rvv10 | 600 | Pb1Se1 | 28.992 | 8 | −71.06243 | 0.111 | 0.0000 |
| VASP | r2scan+rvv10 | 600 | Pb1Se1 | 28.974 | 10 | −71.08074 | −0.006 | 0.0000 |
| VASP | r2scan+rvv10 | 600 | Pb1Se1 | 28.974 | 20 | −71.07363 | 0.083 | 0.0000 |
| VASP | r2scan+rvv10 (spin) | 500 | Li8Se4O12 | 13.135 | 8 | −199.61463 |  | 0.1612 |
| VASP | r2scan+rvv10 | 600 | Li8Se4O12 | 12.034 | 6 | −199.80650 | 0.090 | 0.0162 |
| VASP | r2scan+rvv10 | 600 | Li8Se4O12 | 12.044 | 6 | −199.80823 | −0.049 | 0.0292 |
| VASP | r2scan+rvv10 | 600 | Li8Se4O12 | 12.044 | 27 | −199.80833 | −0.074 | 0.0290 |
| VASP | r2scan+rvv10 (spin) | 500 | Sr4Se4O12 | 15.347 | 8 | −246.23506 |  | 0.1418 |
| VASP | r2scan+rvv10 | 600 | Sr4Se4O12 | 15.021 | 6 | −246.24660 | −0.024 | 0.0101 |
| VASP | r2scan+rvv10 | 600 | Sr4Se4O12 | 15.021 | 22 | −246.25183 | −0.007 | 0.0173 |
